# Powder patterns and thermal motion: Sr3V5F26, polymorph S8

DFT here is VASP in r²SCAN+rVV10.

The nominal charges in Sr3V5F26 are Sr +2, V +4 and F -1.

Conventional cell of polymorph S8 at 300 K, from DFT's static cell and the learned potential's expansion by zero-point and thermal motion together
| Space group | a (Å) | b | c | α (°) | β | γ |
| --- | --- | --- | --- | --- | --- | --- |
| P1 | 5.696 | 8.798 | 10.554 | 107.8 | 95.2 | 103.6 |

Its highest X-ray peaks from 2θ = 3.1° to 70°, simulated for a wavelength of 1.5406 Å and lines 0.12° wide, each given by the reflection that adds the most at its top, and how far the learned potential's own cell would shift that
| h k l | d (Å) | 2θ (°) | Peak's height (highest = 100) | Shift in 2θ (°) |
| --- | --- | --- | --- | --- |
| 1 −1 0 | 5.235 | 16.92 | 100 | −0.20 |
| 1 1 −1 | 4.192 | 21.18 | 77 | −0.15 |
| 1 1 −2 | 3.712 | 23.95 | 96 | −0.13 |
| 1 1 1 | 3.392 | 26.25 | 68 | −0.11 |
| 1 −2 2 | 3.331 | 26.74 | 63 | 0.00 |
| −1 2 1 | 3.317 | 26.85 | 70 | −0.13 |

Mean square displacements in S8 at 300 K, in the learned potential (Å²)
| F | V | Sr |
| --- | --- | --- |
| 0.0307 | 0.0134 | 0.0175 |

Limits and warnings
Texture, absorption, anomalous scattering and diffuse scattering are left out.
The neutron pattern is the nuclei's alone, with no magnetic lines.
In S8 43% of the rms force at 300 K isn't harmonic, so its values at that temperature and above are rough.
No separate long-range electric term is added to the phonons, so the splitting of longitudinal from transverse optical modes is missing at Γ and rough near it.
